# A pull to the peak of the stress for S5: BeCr2Pt2F12

Its self-consistent runs, the preliminary ones and those for corrections included. Energies and band edges depend on the cutoff and k-points, and different programs and functionals share no zero. A gap that is reported also takes in k-points off these meshes
| Program | Functional | Cutoff (eV) | Cell | Å³/atom | k-points | Energy (eV) | Band edges on its mesh (eV) | Pressure (GPa) | Largest force (eV/Å) |
| --- | --- | --- | --- | --- | --- | --- | --- | --- | --- |
| Our DFT code | r2scan+rvv10 (spin) | 500 | Be2Pt4Cr4F24 | 12.212 | 13 | −83288.09182 | 5.8582 7.8373 | −0.346 | 0.0496 |
| Our DFT code | r2scan+rvv10 (spin) | 500 | Be2Pt4Cr4F24 | 12.180 | 13 | −83288.09550 | 5.8970 7.8790 | 0.007 | 0.0055 |
| Our DFT code | r2scan+rvv10 (spin) | 500 | Be2Pt4Cr4F24 | 12.180 | 61 | −83288.09557 | 5.8971 7.8707 | 0.007 | 0.0055 |
| Our DFT code | r2scan+rvv10 (spin) | 500 | Be2Pt4Cr4F24 | 12.233 | 20 | −83288.08193 | 5.8444 7.7844 | −0.236 | 0.0010 |
| Our DFT code | r2scan+rvv10 (spin) | 500 | Be2Pt4Cr4F24 | 12.356 | 20 | −83288.07059 | 5.7007 7.6168 | −0.920 | 0.0014 |
| Our DFT code | r2scan+rvv10 (spin) | 500 | Be2Pt4Cr4F24 | 12.356 | 20 | −83288.07063 | 5.7044 7.6219 | −0.871 | 0.0013 |
| Our DFT code | r2scan+rvv10 (spin) | 500 | Be2Pt4Cr4F24 | 12.233 | 20 | −83288.05913 | 5.8569 7.7980 | −0.038 | 0.0026 |
| Our DFT code | r2scan+rvv10 (spin) | 500 | Be2Pt4Cr4F24 | 12.233 | 20 | −83288.07341 | 5.8557 7.7989 | −0.134 | 0.0009 |
| Our DFT code | r2scan+rvv10 (spin) | 500 | Be2Pt4Cr4F24 | 12.233 | 20 | −83288.07395 | 5.8553 7.7962 | −0.151 | 0.0011 |
| Our DFT code | r2scan+rvv10 (spin) | 500 | Be2Pt4Cr4F24 | 12.237 | 20 | −83288.08336 | 5.8370 7.7746 | −0.315 | 0.0019 |
| Our DFT code | r2scan+rvv10 (spin) | 500 | Be2Pt4Cr4F24 | 12.237 | 20 | −83288.08336 | 5.8375 7.7752 | −0.309 | 0.0019 |
| Our DFT code | r2scan+rvv10 (spin) | 500 | Be2Pt4Cr4F24 | 12.397 | 20 | −83287.90905 | 5.6725 7.5258 | −1.104 | 0.0012 |
| Our DFT code | r2scan+rvv10 (spin) | 500 | Be2Pt4Cr4F24 | 12.421 | 20 | −83287.91018 | 5.6476 7.5029 | −1.157 | 0.0004 |
| Our DFT code | r2scan+rvv10 (spin) | 500 | Be2Pt4Cr4F24 | 12.650 | 20 | −83287.40653 | 5.4016 7.1473 | −1.904 | 0.0116 |
| Our DFT code | r2scan+rvv10 (spin) | 500 | Be2Pt4Cr4F24 | 12.725 | 20 | −83287.41556 | 5.3222 7.0786 | −2.015 | 0.0038 |
| Our DFT code | r2scan+rvv10 (spin) | 500 | Be2Pt4Cr4F24 | 12.740 | 20 | −83287.41606 | 5.3067 7.0645 | −2.045 | 0.0039 |
| Our DFT code | r2scan+rvv10 (spin) | 500 | Be2Pt4Cr4F24 | 13.045 | 20 | −83287.02066 | 4.9823 6.5840 | −4.221 | 0.0035 |
| Our DFT code | r2scan+rvv10 (spin) | 500 | Be2Pt4Cr4F24 | 12.888 | 20 | −83287.20400 | 5.1548 6.7664 | −3.635 | 0.0029 |
| Our DFT code | r2scan+rvv10 (spin) | 500 | Be2Pt4Cr4F24 | 12.671 | 20 | −83287.29224 | 5.3721 6.9969 | −3.017 | 0.0073 |
| Our DFT code | r2scan+rvv10 (spin) | 500 | Be2Pt4Cr4F24 | 12.598 | 20 | −83287.30572 | 5.4393 7.0738 | −2.861 | 0.0025 |
| Our DFT code | r2scan+rvv10 (spin) | 500 | Be2Pt4Cr4F24 | 12.594 | 20 | −83287.30528 | 5.4409 7.0762 | −2.891 | 0.0097 |
| Our DFT code | r2scan+rvv10 (spin) | 500 | Be2Pt4Cr4F24 | 12.582 | 20 | −83287.69452 | 5.4775 7.2822 | −1.650 | 0.0013 |
| Our DFT code | r2scan+rvv10 (spin) | 500 | Be2Pt4Cr4F24 | 12.574 | 20 | −83287.69472 | 5.4858 7.2887 | −1.639 | 0.0034 |
| Our DFT code | r2scan+rvv10 (spin) | 500 | Be2Pt4Cr4F24 | 12.894 | 20 | −83287.08964 | 5.1315 6.8498 | −2.306 | 0.0093 |
| Our DFT code | r2scan+rvv10 (spin) | 500 | Be2Pt4Cr4F24 | 12.923 | 20 | −83287.09276 | 5.1036 6.8240 | −2.381 | 0.0092 |
| Our DFT code | r2scan+rvv10 (spin) | 500 | Be2Pt4Cr4F24 | 12.923 | 20 | −83287.09376 | 5.1037 6.8290 | −2.302 | 0.0108 |
| Our DFT code | r2scan+rvv10 (spin) | 500 | Be2Pt4Cr4F24 | 12.945 | 20 | −83287.09080 | 5.0776 6.8358 | −1.868 | 0.0022 |
| Our DFT code | r2scan+rvv10 (spin) | 500 | Be2Pt4Cr4F24 | 12.929 | 20 | −83287.09483 | 5.0951 6.8281 | −2.200 | 0.0017 |
| Our DFT code | r2scan+rvv10 (spin) | 500 | Be2Pt4Cr4F24 | 12.835 | 20 | −83287.25907 | 5.2028 6.9477 | −2.121 | 0.0093 |
| Our DFT code | r2scan+rvv10 (spin) | 500 | Be2Pt4Cr4F24 | 12.836 | 20 | −83287.25902 | 5.1996 6.9431 | −2.150 | 0.0077 |
| Our DFT code | r2scan+rvv10 (spin) | 500 | Be2Pt4Cr4F24 | 13.022 | 20 | −83286.93170 | 4.9887 6.7212 | −2.019 | 0.0028 |
| Our DFT code | r2scan+rvv10 (spin) | 500 | Be2Pt4Cr4F24 | 13.075 | 20 | −83287.30392 | 4.9509 6.6088 | −4.182 | 0.0065 |
| Our DFT code | r2scan+rvv10 (spin) | 500 | Be2Pt4Cr4F24 | 13.081 | 20 | −83287.34436 | 4.9378 6.6042 | −4.384 | 0.0124 |
| Our DFT code | r2scan+rvv10 (spin) | 500 | Be2Pt4Cr4F24 | 12.700 | 20 | −83287.48302 | 5.3288 7.0100 | −3.127 | 0.0027 |
| Our DFT code | r2scan+rvv10 (spin) | 500 | Be2Pt4Cr4F24 | 12.520 | 20 | −83287.49820 | 5.5198 7.2056 | −2.427 | 0.0059 |
| Our DFT code | r2scan+rvv10 (spin) | 500 | Be2Pt4Cr4F24 | 12.535 | 20 | −83287.49884 | 5.5035 7.1889 | −2.489 | 0.0067 |
